# A shear to the peak of the stress for S1: BaTi4Ge8

Its self-consistent runs, the preliminary ones and those for corrections included. Energies and band edges depend on the cutoff and k-points, and different programs and functionals share no zero
| Program | Functional | Cutoff (eV) | Cell | Å³/atom | k-points | Energy (eV) | Pressure (GPa) | Largest force (eV/Å) |
| --- | --- | --- | --- | --- | --- | --- | --- | --- |
| Our DFT code | r2scan+rvv10 | 500 | Ba2Ti8Ge16 | 18.458 | 27 | −100793.58243 | −0.006 | 0.0020 |
| Our DFT code | r2scan+rvv10 | 500 | Ba2Ti8Ge16 | 18.458 | 64 | −100793.58715 | −0.003 | 0.0285 |
| Our DFT code | r2scan+rvv10 | 500 | Ba2Ti8Ge16 | 18.458 | 54 | −100793.58513 | 0.025 | 0.0011 |
| Our DFT code | r2scan+rvv10 | 500 | Ba2Ti8Ge16 | 18.642 | 54 | −100793.55817 | −0.976 | 0.0011 |
| Our DFT code | r2scan+rvv10 | 500 | Ba2Ti8Ge16 | 18.642 | 54 | −100793.55962 | −0.881 | 0.0010 |
| Our DFT code | r2scan+rvv10 | 500 | Ba2Ti8Ge16 | 18.642 | 54 | −100793.56506 | −0.727 | 0.0011 |
| Our DFT code | r2scan+rvv10 | 500 | Ba2Ti8Ge16 | 18.463 | 54 | −100793.58517 | −0.001 | 0.0015 |
| Our DFT code | r2scan+rvv10 | 500 | Ba2Ti8Ge16 | 18.477 | 54 | −100793.45717 | 0.297 | 0.0007 |
| Our DFT code | r2scan+rvv10 | 500 | Ba2Ti8Ge16 | 18.554 | 54 | −100793.46160 | 0.008 | 0.0006 |
| Our DFT code | r2scan+rvv10 | 500 | Ba2Ti8Ge16 | 18.556 | 54 | −100793.46162 | −0.002 | 0.0015 |
| Our DFT code | r2scan+rvv10 | 500 | Ba2Ti8Ge16 | 18.681 | 54 | −100793.30202 | 0.554 | 0.0011 |
| Our DFT code | r2scan+rvv10 | 500 | Ba2Ti8Ge16 | 18.797 | 54 | −100793.31289 | 0.041 | 0.0016 |
| Our DFT code | r2scan+rvv10 | 500 | Ba2Ti8Ge16 | 18.807 | 54 | −100793.31338 | 0.001 | 0.0006 |
| Our DFT code | r2scan+rvv10 | 500 | Ba2Ti8Ge16 | 18.808 | 54 | −100793.31338 | −0.003 | 0.0010 |
| Our DFT code | r2scan+rvv10 | 500 | Ba2Ti8Ge16 | 18.509 | 54 | −100793.53949 | −0.073 | 0.0004 |
| Our DFT code | r2scan+rvv10 | 500 | Ba2Ti8Ge16 | 18.491 | 54 | −100793.53963 | 0.001 | 0.0007 |
| Our DFT code | r2scan+rvv10 | 500 | Ba2Ti8Ge16 | 18.618 | 54 | −100793.34429 | 0.368 | 0.0011 |
| Our DFT code | r2scan+rvv10 | 500 | Ba2Ti8Ge16 | 18.695 | 54 | −100793.34981 | 0.077 | 0.0005 |
| Our DFT code | r2scan+rvv10 | 500 | Ba2Ti8Ge16 | 18.718 | 54 | −100793.35055 | −0.003 | 0.0017 |
| Our DFT code | r2scan+rvv10 | 500 | Ba2Ti8Ge16 | 18.524 | 54 | −100793.50379 | −0.021 | 0.0005 |
| Our DFT code | r2scan+rvv10 | 500 | Ba2Ti8Ge16 | 18.518 | 54 | −100793.50379 | −0.001 | 0.0008 |
| Our DFT code | r2scan+rvv10 | 500 | Ba2Ti8Ge16 | 18.599 | 54 | −100793.40125 | 0.102 | 0.0010 |
| Our DFT code | r2scan+rvv10 | 500 | Ba2Ti8Ge16 | 18.620 | 54 | −100793.40169 | 0.023 | 0.0011 |
| Our DFT code | r2scan+rvv10 | 500 | Ba2Ti8Ge16 | 18.628 | 54 | −100793.40180 | 0.000 | 0.0018 |
